# Phonons of K2LuBr5 in DFT: KLuBr4

Calculated with VASP (r²SCAN+rVV10) and phonopy.

## The displacements

| Run | Atom | Displacement (Å) | Energy above the undisplaced cell (meV) | Restoring force over displacement (eV/Å²) | Electronic steps |
| --- | --- | --- | --- | --- | --- |
| 1 | K 1 | 0.0000 0.0000 −0.0200 | 0.30 | 1.511 | 16 |
| 2 | K 1 | 0.0000 −0.0200 0.0000 | 0.45 | 2.293 | 17 |
| 3 | K 1 | −0.0200 0.0000 0.0000 | 0.34 | 1.688 | 15 |
| 4 | Br 9 | 0.0000 −0.0146 −0.0136 | 0.57 | 2.436 | 19 |
| 5 | Br 9 | −0.0200 0.0000 0.0000 | 0.62 | 4.119 | 17 |
| 6 | Br 13 | 0.0000 0.0000 −0.0200 | 0.91 | 4.270 | 15 |
| 7 | Br 13 | 0.0000 −0.0200 0.0000 | 0.91 | 4.698 | 17 |
| 8 | Br 13 | −0.0200 0.0000 0.0000 | 0.40 | 2.229 | 13 |
| 9 | Br 21 | 0.0000 −0.0146 −0.0136 | 0.84 | 3.927 | 13 |
| 10 | Br 21 | −0.0200 0.0000 0.0000 | 0.47 | 2.916 | 15 |
| 11 | Br 25 | 0.0000 −0.0146 −0.0136 | 0.40 | 2.612 | 14 |
| 12 | Br 25 | −0.0200 0.0000 0.0000 | 1.38 | 5.843 | 12 |
| 13 | Lu 29 | 0.0000 −0.0146 −0.0136 | 1.17 | 6.647 | 17 |
| 14 | Lu 29 | −0.0200 0.0000 0.0000 | 1.95 | 8.464 | 14 |
| 15 | K 1 | 0.0000 0.0000 0.0200 | 0.30 | 1.523 | 16 |
| 16 | K 1 | 0.0000 0.0200 0.0000 | 0.47 | 2.314 | 16 |
| 17 | K 1 | 0.0200 0.0000 0.0000 | 0.31 | 1.670 | 5 |
| 18 | Br 9 | 0.0000 0.0146 0.0136 | 0.39 | 2.447 | 16 |
| 19 | Br 9 | 0.0200 0.0000 0.0000 | 1.07 | 4.363 | 14 |
| 20 | Br 13 | 0.0000 0.0000 0.0200 | 0.78 | 4.177 | 15 |
| 21 | Br 13 | 0.0000 0.0200 0.0000 | 1.01 | 4.848 | 15 |
| 22 | Br 13 | 0.0200 0.0000 0.0000 | 0.49 | 2.232 | 16 |
| 23 | Br 21 | 0.0000 0.0146 0.0136 | 0.72 | 3.814 | 15 |
| 24 | Br 21 | 0.0200 0.0000 0.0000 | 0.69 | 2.933 | 16 |
| 25 | Br 25 | 0.0000 0.0146 0.0136 | 0.64 | 2.609 | 16 |
| 26 | Br 25 | 0.0200 0.0000 0.0000 | 0.91 | 5.463 | 15 |
| 27 | Lu 29 | 0.0000 0.0146 0.0136 | 1.48 | 6.421 | 16 |
| 28 | Lu 29 | 0.0200 0.0000 0.0000 | 1.52 | 8.353 | 16 |

## The run that the report quotes

```
DAV:   8    -0.541683780313E+03   -0.15793E-03   -0.67850E-04  5096   0.174E-01    0.398E-02
DAV:   9    -0.541683803305E+03   -0.22992E-04   -0.23643E-04  4108   0.640E-02    0.151E-02
DAV:  10    -0.541683828567E+03   -0.25262E-04   -0.64325E-05  4088   0.432E-02    0.827E-03
DAV:  11    -0.541683846491E+03   -0.17924E-04   -0.84193E-06  3408   0.490E-02    0.522E-03
DAV:  12    -0.541683859059E+03   -0.12568E-04   -0.83143E-06  2624   0.132E-02    0.281E-03
DAV:  13    -0.541683867732E+03   -0.86729E-05   -0.18602E-06  2168   0.138E-02    0.126E-03
DAV:  14    -0.541683868546E+03   -0.81371E-06   -0.47853E-07  1928   0.124E-02
   1 F= -.54168387E+03 E0= -.54168387E+03  d E =-.404335E-25
```

```
  FREE ENERGIE OF THE ION-ELECTRON SYSTEM (eV)
  ---------------------------------------------------
  free  energy   TOTEN  =      -541.68386855 eV

  energy  without entropy=     -541.68386855  energy(sigma->0) =     -541.68386855
 POSITION                                       TOTAL-FORCE (eV/Angst)
 -----------------------------------------------------------------------------------
     -4.28129     -4.51760     -3.53403        -0.004693     -0.004230      0.001739
     -8.71098     -4.37181     -4.73888        -0.005570      0.004152      0.002374
     -2.21484     -4.37181     -7.67048         0.001770     -0.002792     -0.001643
     -8.71098     -0.07289     -4.73888        -0.005570     -0.004152      0.002374
    -10.77742     -4.51760     -0.60242         0.001653      0.004300     -0.004424
     -4.28129     -8.81652     -3.53403        -0.004693      0.004230      0.001739
    -10.77742     -8.81652     -0.60242         0.001653     -0.004300     -0.004424
     -2.21484     -0.07289     -7.67048         0.001770      0.002792     -0.001643
     -2.39729     -2.22235     -5.02788        -0.051925      0.000000     -0.013702
    -10.59497     -6.66706     -3.24502         0.001085      0.000000     -0.010142
     -4.09884     -6.66706     -0.89143         0.007629      0.000000      0.009175
     -8.89343     -2.22235     -7.38147        -0.001216      0.000000     -0.009895
     -0.88179     -4.85359     -2.71672        -0.014189     -0.008309      0.005898
    -12.11048     -4.03583     -5.55618        -0.012961      0.003161      0.010006
     -5.61435     -4.03583     -6.85317         0.003204      0.001003     -0.000299
    -12.11048     -0.40888     -5.55618        -0.012961     -0.003161      0.010006
     -7.37792     -4.85359     -1.41973         0.002750     -0.000722      0.002661
     -0.88179     -8.48054     -2.71672        -0.014189      0.008309      0.005898
     -7.37792     -8.48054     -1.41973         0.002750      0.000722      0.002661
     -5.61435     -0.40888     -6.85317         0.003204     -0.001003     -0.000299
     -0.11755     -2.22235     -0.64114        -0.017645      0.000000      0.000654
    -12.87471     -6.66706     -7.63176         0.001923      0.000000     -0.001186
     -6.37858     -6.66706     -4.77759         0.007109      0.000000     -0.001652
     -6.61369     -2.22235     -3.49531         0.000637      0.000000      0.001933
     -3.86629     -2.22235     -1.23199         0.010573      0.000000     -0.008734
     -9.12598     -6.66706     -7.04091        -0.001347      0.000000      0.006799
     -2.62984     -6.66706     -5.36844        -0.006007      0.000000     -0.006312
    -10.36243     -2.22235     -2.90446        -0.058210      0.000000     -0.004737
     -0.09590     -2.22235     -3.49619         0.179993      0.000000      0.009627
    -12.91637     -6.66706     -4.77671         0.004534      0.000000     -0.001156
     -6.42023     -6.66706     -7.63265        -0.016969      0.000000     -0.013252
     -6.57204     -2.22235     -0.64026        -0.004092      0.000000      0.009959
 -----------------------------------------------------------------------------------
    total drift:                                0.002270     -0.000000      0.000450
```

## Frequencies at the wave vectors that the supercell holds, in THz

Further known sources of error: the phonons' missing dipole–dipole term.
